# A shear to the peak of the stress for S1: Eu3Nb4CrO16

Its self-consistent runs, the preliminary ones and those for corrections included. Energies and band edges depend on the program, functional, cutoff and k-points. A gap that is reported also takes in k-points off these meshes. This build of our DFT code has its own zero of energy, so its totals and levels can't be compared with an earlier build's, and its gaps can differ too
| Program | Functional | Cutoff (eV) | Cell | Å³/atom | k-points | Energy (eV) | Band edges on its mesh (eV) | Pressure (GPa) | Largest force (eV/Å) |
| --- | --- | --- | --- | --- | --- | --- | --- | --- | --- |
| Our DFT code | r2scan+rvv10 (spin) | 500 | Eu6Cr2Nb8O32 | 12.026 | 8 | −495.87253 | −4.2468 −4.1677 | 1.223 | 0.3708 |
| Our DFT code | r2scan+rvv10 (spin) | 500 | Eu6Cr2Nb8O32 | 12.062 | 28 | −495.94440 | −4.1193 −4.1081 | 0.000 | 0.0017 |
| Our DFT code | r2scan+rvv10 (spin) | 500 | Eu6Cr2Nb8O32 | 12.062 | 53 | −495.94440 | −4.1178 −4.1094 | 0.001 | 0.0017 |
| Our DFT code | r2scan+rvv10 (spin) | 500 | Eu6Cr2Nb8O32 | 12.062 | 68 | −495.92448 | −4.1176 −4.1105 | 0.016 | 0.0005 |
| Our DFT code | r2scan+rvv10 (spin) | 500 | Eu6Cr2Nb8O32 | 12.183 | 68 | −495.88588 |  | −1.360 | 0.0011 |
| Our DFT code | r2scan+rvv10 (spin) | 500 | Eu6Cr2Nb8O32 | 12.183 | 68 | −495.86963 |  | −1.730 | 0.0005 |
| Our DFT code | r2scan+rvv10 (spin) | 500 | Eu6Cr2Nb8O32 | 12.183 | 68 | −495.87174 |  | −1.743 | 0.0007 |
| Our DFT code | r2scan+rvv10 (spin) | 500 | Eu6Cr2Nb8O32 | 12.062 | 68 | −495.91336 | −4.1176 −4.1105 | 0.023 | 0.0011 |
| Our DFT code | r2scan+rvv10 (spin) | 500 | Eu6Cr2Nb8O32 | 12.062 | 68 | −495.91030 | −4.1064 −4.1026 | −0.043 | 0.0020 |
| Our DFT code | r2scan+rvv10 (spin) | 500 | Eu6Cr2Nb8O32 | 12.064 | 68 | −495.92460 | −4.1181 −4.1111 | −0.000 | 0.0014 |
| Our DFT code | r2scan+rvv10 (spin) | 500 | Eu6Cr2Nb8O32 | 12.067 | 68 | −495.63052 | −4.1222 −4.1112 | 0.159 | 0.0009 |
| Our DFT code | r2scan+rvv10 (spin) | 500 | Eu6Cr2Nb8O32 | 12.078 | 68 | −495.63133 | −4.1259 −4.1157 | −0.001 | 0.0009 |
| Our DFT code | r2scan+rvv10 (spin) | 500 | Eu6Cr2Nb8O32 | 12.096 | 68 | −495.09421 | −4.1783 −4.1531 | −0.357 | 0.0061 |
| Our DFT code | r2scan+rvv10 (spin) | 500 | Eu6Cr2Nb8O32 | 12.047 | 68 | −495.42518 | −4.1385 −4.1119 | −0.030 | 0.0042 |
| Our DFT code | r2scan+rvv10 (spin) | 500 | Eu6Cr2Nb8O32 | 12.034 | 68 | −495.46825 | −4.1211 −4.0944 | 0.049 | 0.0073 |
| Our DFT code | r2scan+rvv10 (spin) | 500 | Eu6Cr2Nb8O32 | 12.036 | 68 | −495.46833 | −4.1224 −4.0960 | 0.001 | 0.0037 |
| Our DFT code | r2scan+rvv10 (spin) | 500 | Eu6Cr2Nb8O32 | 12.071 | 68 | −495.82112 | −4.1215 −4.1139 | −0.031 | 0.0009 |
| Our DFT code | r2scan+rvv10 (spin) | 500 | Eu6Cr2Nb8O32 | 12.069 | 68 | −495.82117 | −4.1209 −4.1131 | −0.003 | 0.0013 |
| Our DFT code | r2scan+rvv10 (spin) | 500 | Eu6Cr2Nb8O32 | 12.087 | 68 | −495.25344 | −4.1324 −4.1163 | 0.110 | 0.0062 |
| Our DFT code | r2scan+rvv10 (spin) | 500 | Eu6Cr2Nb8O32 | 12.092 | 68 | −495.25447 | −4.1336 −4.1175 | −0.012 | 0.0049 |
| Our DFT code | r2scan+rvv10 (spin) | 500 | Eu6Cr2Nb8O32 | 12.090 | 68 | −495.25419 | −4.1310 −4.1150 | −0.031 | 0.0076 |
| Our DFT code | r2scan+rvv10 (spin) | 500 | Eu6Cr2Nb8O32 | 12.086 | 68 | −495.25410 | −4.1302 −4.1133 | −0.011 | 0.0082 |
| Our DFT code | r2scan+rvv10 (spin) | 500 | Eu6Cr2Nb8O32 | 12.075 | 68 | −495.37292 | −4.1573 −4.1330 | −0.370 | 0.0093 |
| Our DFT code | r2scan+rvv10 (spin) | 500 | Eu6Cr2Nb8O32 | 11.963 | 68 | −495.61778 | −4.0943 −4.0619 | 0.918 | 0.0075 |
| Our DFT code | r2scan+rvv10 (spin) | 500 | Eu6Cr2Nb8O32 | 12.021 | 68 | −495.63886 | −4.1112 −4.0857 | 0.010 | 0.0080 |
| Our DFT code | r2scan+rvv10 (spin) | 500 | Eu6Cr2Nb8O32 | 12.021 | 68 | −495.63891 | −4.1112 −4.0853 | 0.003 | 0.0013 |
| Our DFT code | r2scan+rvv10 (spin) | 500 | Eu6Cr2Nb8O32 | 12.021 | 68 | −495.63896 | −4.1114 −4.0855 | −0.002 | 0.0035 |
| Our DFT code | r2scan+rvv10 (spin) | 500 | Eu6Cr2Nb8O32 | 12.073 | 68 | −495.73676 | −4.1231 −4.1145 | −0.009 | 0.0013 |
| Our DFT code | r2scan+rvv10 (spin) | 500 | Eu6Cr2Nb8O32 | 12.084 | 68 | −495.45914 | −4.1295 −4.1168 | 0.027 | 0.0033 |
| Our DFT code | r2scan+rvv10 (spin) | 500 | Eu6Cr2Nb8O32 | 12.085 | 68 | −495.45907 | −4.1297 −4.1171 | −0.001 | 0.0035 |
